# A search for the first decomposition for S135: AgB3PbF12

Its self-consistent runs, the preliminary ones and those for corrections included. Energies and band edges depend on the cutoff and k-points, and different programs and functionals share no zero
| Program | Functional | Cutoff (eV) | Cell | Å³/atom | k-points | Energy (eV) | Pressure (GPa) | Largest force (eV/Å) |
| --- | --- | --- | --- | --- | --- | --- | --- | --- |
| VASP | r2scan+rvv10 (spin) | 500 | Ag4B4F16 | 11.825 | 10 | −209.75626 |  | 0.1112 |
| VASP | r2scan+rvv10 | 600 | Ag4B4F16 | 11.425 | 6 | −209.84286 | −0.030 | 0.0117 |
| VASP | r2scan+rvv10 | 600 | Ag4B4F16 | 11.425 | 24 | −209.84324 | −0.037 | 0.0128 |
| VASP | r2scan+rvv10 (spin) | 500 | Pb1B2F8 | 12.347 | 13 | −125.56427 |  | 0.0981 |
| VASP | r2scan+rvv10 | 600 | Pb1B2F8 | 11.825 | 12 | −125.56887 | 0.038 | 0.0182 |
| VASP | r2scan+rvv10 | 600 | Pb1B2F8 | 11.825 | 55 | −125.56881 | 0.003 | 0.0193 |
| VASP | r2scan+rvv10 (spin) | 500 | B8F24 | 14.537 | 7 | −221.83633 |  | 0.0728 |
| VASP | r2scan+rvv10 | 600 | B8F24 | 12.452 | 6 | −222.03470 | −0.061 | 0.0359 |
| VASP | r2scan+rvv10 | 600 | B8F24 | 12.509 | 6 | −222.03778 | −0.019 | 0.0071 |
| VASP | r2scan+rvv10 | 600 | B8F24 | 12.509 | 24 | −222.03755 | −0.078 | 0.0069 |
| VASP | r2scan+rvv10 (spin) | 500 | B8F24 | 14.555 | 10 | −221.77571 |  | 0.0867 |
| VASP | r2scan+rvv10 | 600 | B8F24 | 12.445 | 7 | −222.02333 | 0.027 | 0.0389 |
| VASP | r2scan+rvv10 | 600 | B8F24 | 12.536 | 7 | −222.02701 | −0.037 | 0.0076 |
| VASP | r2scan+rvv10 | 600 | B8F24 | 12.536 | 29 | −222.02623 | −0.051 | 0.0063 |
